# Phonons of NiI2 in DFT: ZnFeNiI6

Calculated with VASP (r²SCAN+rVV10) and phonopy.

## The displacements

| Run | Atom | Displacement (Å) | Energy above the undisplaced cell (meV) | Restoring force over displacement (eV/Å²) | Electronic steps |
| --- | --- | --- | --- | --- | --- |
| 1 | Ni 1 | −0.0076 −0.0132 −0.0129 | 0.97 | 4.699 | 24 |
| 2 | I 13 | −0.0076 −0.0132 −0.0129 | 0.91 | 4.606 | 24 |
| 3 | I 13 | 0.0076 0.0132 0.0129 | 0.94 | 4.409 | 23 |
| 4 | Ni 1 | 0.0076 0.0132 0.0129 | 0.97 | 4.698 | 24 |

## The run that the report quotes

```
DAV:  18    -0.744674710481E+03   -0.20746E-04   -0.31206E-04 14416   0.244E-01    0.425E-02
DAV:  19    -0.744674701671E+03    0.88104E-05   -0.29192E-05 11712   0.113E-01    0.387E-02
DAV:  20    -0.744674682661E+03    0.19010E-04   -0.97851E-06  9656   0.690E-02    0.148E-02
DAV:  21    -0.744674674986E+03    0.76752E-05   -0.84578E-07  5528   0.372E-02    0.656E-03
DAV:  22    -0.744674669872E+03    0.51131E-05   -0.19332E-06  5800   0.334E-02    0.557E-03
DAV:  23    -0.744674671188E+03   -0.13158E-05   -0.11649E-06  5672   0.224E-02    0.304E-03
DAV:  24    -0.744674670598E+03    0.59044E-06   -0.84995E-07  5408   0.161E-02
   1 F= -.74467467E+03 E0= -.74467467E+03  d E =-.112912E-28  mag=    24.0000
```

```
  FREE ENERGIE OF THE ION-ELECTRON SYSTEM (eV)
  ---------------------------------------------------
  free  energy   TOTEN  =      -744.67467060 eV

  energy  without entropy=     -744.67467060  energy(sigma->0) =     -744.67467060
 POSITION                                       TOTAL-FORCE (eV/Angst)
 -----------------------------------------------------------------------------------
     -3.93012     -6.80717     -6.62689        -0.037961     -0.066166     -0.055298
      0.00000     -6.82041     -6.63978         0.003279     -0.000051     -0.000366
      3.93777     -6.82041     -6.63978         0.000001     -0.000067     -0.001199
      0.00000     -6.82041      0.00000         0.000641      0.001123     -0.000028
      5.90665    -10.23062     -6.63978        -0.004119      0.001642     -0.003429
      1.96889    -10.23062      0.00000         0.005154      0.005231     -0.001959
      1.96888     -3.41021     -6.63978         0.000449      0.000280     -0.000391
      5.90665     -3.41021     -6.63978         0.004886      0.005102     -0.001819
      3.93777     -6.82041     -0.00000        -0.000135      0.000133     -0.001195
      7.87554     -6.82041      0.00000         0.003160     -0.000171     -0.000341
      1.96888     -3.41021      0.00000        -0.004385      0.001458     -0.003801
      5.90665     -3.41021      0.00000        -0.000214      0.000101     -0.000575
      7.87553    -11.36735     -5.10821         0.003005      0.021944      0.017907
     -0.00000     -4.54694     -5.10821        -0.000787     -0.000594     -0.001224
      3.93777     -4.54694     -5.10821        -0.000134      0.000295     -0.000773
      7.87553     -4.54694     -5.10821         0.000042     -0.000816     -0.000727
      5.90665     -7.95715     -5.10821         0.000749     -0.000818     -0.000379
      1.96888     -7.95715      1.53157        -0.000611     -0.000712     -0.000617
      5.90665     -7.95715      1.53157         0.000069      0.000086     -0.001038
      5.90665     -1.13673     -5.10821         0.003082      0.005380      0.002742
      3.93777     -4.54694      1.53157        -0.000024      0.000863     -0.000396
      3.93777    -11.36735     -5.10821        -0.000011      0.000060     -0.000542
     -1.96888     -7.95715     -5.10821         0.009742      0.001583      0.009997
      1.96888     -7.95715     -5.10821        -0.000313      0.000055     -0.000903
      5.90665     -5.68368     -8.17135        -0.000623     -0.000690      0.001374
      1.96889     -5.68368     -1.53157         0.000711     -0.000861      0.001729
      5.90665     -5.68368     -1.53157        -0.000286      0.000087      0.001164
      9.84442     -5.68368     -1.53157         0.009332      0.001643      0.011645
      7.87554     -9.09388     -1.53157        -0.000760     -0.000541      0.000779
      0.00000     -2.27347     -1.53157         0.003176      0.018700      0.017817
      3.93777     -2.27347     -1.53157        -0.000072      0.000069      0.001507
      3.93777     -9.09388     -8.17135        -0.000048      0.000830      0.001695
      1.96889    -12.50409     -1.53157         0.003090      0.005319      0.004789
      1.96889     -5.68368     -8.17135         0.000044      0.000016      0.001095
      0.00000     -9.09388     -1.53157        -0.000002     -0.000769      0.001369
      3.93777     -9.09388     -1.53157        -0.000127      0.000256      0.001391
 -----------------------------------------------------------------------------------
    total drift:                                0.000407     -0.000079     -0.000152
```

## Frequencies at the wave vectors that the supercell holds, in THz

(−0.167, −0.167, −0.333): 1.38 1.87 2.48 2.66 3.15 3.57 4.43 4.71 5.03

(0.500, 0.500, 0.000): 2.25 2.38 2.43 2.48 3.39 3.80 4.46 4.51 5.37

(−0.333, −0.333, 0.333): 2.50 2.55 2.55 3.33 3.33 3.52 4.27 4.86 4.86
